# More states and competing phases in DFT: NaInAgHgO2

DFT here is VASP in r²SCAN+rVV10.

S2, as DFT relaxed it:
Cm; a 16.797, b 3.224, c 21.472, α 90.0, β 107.0, γ 90.0
Na 2a 0.791 0.500 0.008
Na 2a 0.103 0.500 0.265
Na 2a 0.956 0.000 0.009
Na 2a 0.782 0.500 0.265
Na 2a 0.623 0.000 0.008
Na 2a 0.982 0.000 0.751
In 2a 0.784 0.000 0.138
In 2a 0.296 0.500 0.875
In 2a 0.950 0.500 0.142
In 2a 0.964 0.500 0.879
In 2a 0.617 0.500 0.138
In 2a 0.130 0.000 0.876
Ag 2a 0.236 0.000 0.504
Ag 2a 0.296 0.500 0.724
Ag 2a 0.888 0.000 0.530
Ag 2a 0.017 0.500 0.624
Ag 2a 0.190 0.500 0.600
Ag 2a 0.925 0.500 0.429
Hg 2a 0.852 0.500 0.633
Hg 2a 0.955 0.000 0.320
Hg 2a 0.057 0.000 0.518
Hg 2a 0.773 0.000 0.392
Hg 2a 0.105 0.500 0.409
Hg 2a 0.145 0.000 0.706
O 2a 0.875 0.000 0.083
O 2a 0.207 0.500 0.933
O 2a 0.389 0.500 0.821
O 2a 0.857 0.500 0.193
O 2a 0.040 0.500 0.083
O 2a 0.373 0.000 0.933
O 2a 0.051 0.500 0.822
O 2a 0.030 0.000 0.197
O 2a 0.705 0.500 0.082
O 2a 0.040 0.000 0.935
O 2a 0.220 0.000 0.821
O 2a 0.694 0.000 0.198
Na has 3 or 6 O at 2.25–2.46 Å; In has 6 O at 2.16–2.25 Å; Ag has 0 or 1 O at 2.22 Å; Hg has 0 or 1 O at 2.42 Å; Ag–Ag contacts of 2.73 Å.

The relaxation of S2 on the coarser k-mesh, printed by the script:
step   energy/eV  volume/Å³  force/(eV/Å)  pressure/GPa  cycles
   1  -669.55501    551.137        0.2764          1.73      47
   2   -669.5547    551.137        0.2738         1.606      15
   3  -669.54704    562.223        0.2669         0.291      15
   4  -669.64494    553.936        0.0426         0.313      16
   5  -669.64835    556.292        0.0252         0.153      14
   6  -669.63588    556.292        0.1011        -0.001      26
   7  -669.58703    567.484        0.1111        -1.329      14
   8  -669.64735    555.941        0.0186         0.099      15

VASP's OSZICAR for S2, on the final 11×4×2 k-mesh:
       N       E                     dE             d eps       ncg     rms          rms(c)
DAV:   1    -0.672731143900E+03   -0.67273E+03   -0.15845E+01 43752   0.536E+01    0.149E+01
DAV:   2    -0.670529274897E+03    0.22019E+01   -0.26891E+01 44496   0.460E+01    0.169E+01
DAV:   3    -0.669755583793E+03    0.77369E+00   -0.51713E+00 46656   0.155E+01    0.491E+00
DAV:   4    -0.669743336632E+03    0.12247E-01   -0.73700E-01 47196   0.666E+00    0.361E+00
DAV:   5    -0.669713796008E+03    0.29541E-01   -0.15460E-01 45792   0.458E+00    0.184E+00
DAV:   6    -0.669698739548E+03    0.15056E-01   -0.83233E-02 46896   0.312E+00    0.622E-01
DAV:   7    -0.669703053980E+03   -0.43144E-02   -0.53065E-02 45948   0.184E+00    0.560E-01
DAV:   8    -0.669703503990E+03   -0.45001E-03   -0.61708E-03 47472   0.607E-01    0.554E-01
DAV:   9    -0.669704002419E+03   -0.49843E-03   -0.13080E-03 45684   0.290E-01    0.669E-01
DAV:  10    -0.669702638870E+03    0.13635E-02   -0.40145E-03 40944   0.724E-01    0.316E-01
DAV:  11    -0.669702640068E+03   -0.11983E-05   -0.97325E-04 46104   0.454E-01    0.179E-01
DAV:  12    -0.669702702172E+03   -0.62104E-04   -0.59338E-04 41028   0.175E-01    0.148E-01
DAV:  13    -0.669702714105E+03   -0.11933E-04   -0.34746E-05 23004   0.818E-02    0.124E-01
DAV:  14    -0.669702847499E+03   -0.13339E-03   -0.49079E-04 42288   0.253E-01    0.500E-02
DAV:  15    -0.669702784819E+03    0.62680E-04   -0.96957E-05 31788   0.140E-01    0.383E-02
DAV:  16    -0.669702788041E+03   -0.32224E-05   -0.13404E-05 18288   0.466E-02
   1 F= -.66970279E+03 E0= -.66969408E+03  d E =-.174126E-01

S3, as DFT relaxed it:
Cm; a 16.839, b 3.230, c 21.481, α 90.0, β 107.6, γ 90.0
Na 2a 0.214 0.500 0.991
Na 2a 0.898 0.500 0.733
Na 2a 0.049 0.000 0.990
Na 2a 0.219 0.500 0.734
Na 2a 0.382 0.000 0.991
Na 2a 0.024 0.000 0.247
In 2a 0.219 0.000 0.861
In 2a 0.711 0.500 0.124
In 2a 0.053 0.500 0.856
In 2a 0.043 0.500 0.121
In 2a 0.386 0.500 0.860
In 2a 0.876 0.000 0.122
Ag 2a 0.759 0.000 0.499
Ag 2a 0.710 0.500 0.280
Ag 2a 0.109 0.000 0.471
Ag 2a 0.951 0.000 0.490
Ag 2a 0.981 0.500 0.384
Ag 2a 0.079 0.500 0.574
Hg 2a 0.142 0.500 0.365
Hg 2a 0.043 0.000 0.679
Hg 2a 0.231 0.000 0.609
Hg 2a 0.897 0.500 0.585
Hg 2a 0.862 0.000 0.290
Hg 2a 0.817 0.500 0.407
O 2a 0.129 0.000 0.916
O 2a 0.798 0.500 0.065
O 2a 0.619 0.500 0.179
O 2a 0.146 0.500 0.805
O 2a 0.964 0.500 0.915
O 2a 0.633 0.000 0.066
O 2a 0.955 0.500 0.177
O 2a 0.972 0.000 0.802
O 2a 0.298 0.500 0.917
O 2a 0.966 0.000 0.064
O 2a 0.787 0.000 0.177
O 2a 0.308 0.000 0.800
Na has 3 or 6 O at 2.25–2.47 Å; In has 6 O at 2.16–2.25 Å; Ag has 0 or 1 O at 2.24 Å; Hg has 0 or 1 O at 2.38 Å.

The relaxation of S3 on the coarser k-mesh, printed by the script:
step   energy/eV  volume/Å³  force/(eV/Å)  pressure/GPa  cycles
   1  -669.62925    551.818         0.266         1.621      53
   2  -669.62787     562.92        0.2638           0.2      14
   3  -669.70872     556.22        0.0272         0.236      17
   4  -669.71075     555.95         0.014         0.175      15
   5  -669.75234     555.95         0.085         0.089      30
   6  -669.71084     555.95        0.0126         0.136      18
   7   -669.6706    567.137        0.0262        -1.239      14
   8  -669.71138    556.719        0.0211         0.055      14

VASP's OSZICAR for S3, on the final 11×4×2 k-mesh:
       N       E                     dE             d eps       ncg     rms          rms(c)
DAV:   1    -0.670076550148E+03   -0.67008E+03   -0.82586E+00 42876   0.295E+01    0.534E+00
DAV:   2    -0.669814850918E+03    0.26170E+00   -0.24520E+00 46884   0.171E+01    0.428E+00
DAV:   3    -0.669777776866E+03    0.37074E-01   -0.53997E-01 46248   0.666E+00    0.261E+00
DAV:   4    -0.669763008236E+03    0.14769E-01   -0.14321E-01 46632   0.434E+00    0.148E+00
DAV:   5    -0.669762700794E+03    0.30744E-03   -0.60771E-02 44796   0.225E+00    0.641E-01
DAV:   6    -0.669763677133E+03   -0.97634E-03   -0.13935E-02 47280   0.980E-01    0.465E-01
DAV:   7    -0.669763584539E+03    0.92594E-04   -0.20194E-03 46092   0.580E-01    0.207E-01
DAV:   8    -0.669763637338E+03   -0.52799E-04   -0.58903E-04 46464   0.345E-01    0.504E-02
DAV:   9    -0.669763619509E+03    0.17829E-04   -0.22431E-04 37404   0.161E-01    0.306E-02
DAV:  10    -0.669763628383E+03   -0.88740E-05   -0.20893E-05 18816   0.937E-02
   1 F= -.66976363E+03 E0= -.66975478E+03  d E =-.176920E-01

S4, as DFT relaxed it:
Cm; a 16.756, b 3.235, c 20.644, α 90.0, β 95.0, γ 90.0
Na 2a 0.404 0.000 0.991
Na 2a 0.161 0.000 0.733
Na 2a 0.239 0.500 0.990
Na 2a 0.481 0.000 0.734
Na 2a 0.072 0.000 0.990
Na 2a 0.141 0.500 0.247
In 2a 0.281 0.000 0.857
In 2a 0.363 0.500 0.123
In 2a 0.113 0.500 0.860
In 2a 0.197 0.000 0.121
In 2a 0.446 0.500 0.860
In 2a 0.030 0.500 0.120
Ag 2a 0.134 0.500 0.476
Ag 2a 0.494 0.500 0.495
Ag 2a 0.313 0.500 0.488
Ag 2a 0.223 0.000 0.572
Ag 2a 0.458 0.000 0.277
Ag 2a 0.401 0.000 0.401
Hg 2a 0.318 0.500 0.292
Hg 2a 0.223 0.000 0.384
Hg 2a 0.309 0.500 0.678
Hg 2a 0.050 0.000 0.367
Hg 2a 0.086 0.500 0.611
Hg 2a 0.409 0.000 0.586
O 2a 0.175 0.000 0.915
O 2a 0.468 0.500 0.064
O 2a 0.256 0.500 0.179
O 2a 0.216 0.500 0.802
O 2a 0.009 0.500 0.916
O 2a 0.302 0.000 0.065
O 2a 0.093 0.000 0.176
O 2a 0.051 0.000 0.800
O 2a 0.340 0.500 0.916
O 2a 0.136 0.500 0.064
O 2a 0.425 0.000 0.174
O 2a 0.387 0.000 0.805
Na has 3 or 6 O at 2.24–2.49 Å; In has 6 O at 2.15–2.25 Å; Ag has 0 or 1 O at 2.16 Å; Hg has 0 to 3 O at 2.48–3.26 Å.

The relaxation of S4 on the coarser k-mesh, printed by the script:
step   energy/eV  volume/Å³  force/(eV/Å)  pressure/GPa  cycles
   1  -669.59766    551.585        0.2783         1.578      99
   2  -669.59996    562.682        0.2688         0.221      15
   3  -669.69662    556.938        0.0456         0.204      16
   4  -669.69935     557.34        0.0237          0.11      19

VASP's OSZICAR for S4, on the final 10×4×2 k-mesh:
       N       E                     dE             d eps       ncg     rms          rms(c)
DAV:   1    -0.673772574317E+03   -0.67377E+03   -0.26219E+01 36120   0.669E+01    0.212E+01
DAV:   2    -0.671895214385E+03    0.18774E+01   -0.41702E+01 40840   0.536E+01    0.272E+01
DAV:   3    -0.669751846228E+03    0.21434E+01   -0.88974E+00 41232   0.224E+01    0.767E+00
DAV:   4    -0.669767474555E+03   -0.15628E-01   -0.11968E+00 41336   0.835E+00    0.502E+00
DAV:   5    -0.669714881955E+03    0.52593E-01   -0.23969E-01 42656   0.445E+00    0.241E+00
DAV:   6    -0.669692004603E+03    0.22877E-01   -0.11580E-01 41088   0.374E+00    0.689E-01
DAV:   7    -0.669693732279E+03   -0.17277E-02   -0.50210E-02 41624   0.194E+00    0.484E-01
DAV:   8    -0.669693429714E+03    0.30257E-03   -0.77875E-03 42528   0.775E-01    0.484E-01
DAV:   9    -0.669693261198E+03    0.16852E-03   -0.19820E-03 42464   0.373E-01    0.412E-01
DAV:  10    -0.669692454018E+03    0.80718E-03   -0.14822E-03 38648   0.762E-01    0.116E-01
DAV:  11    -0.669692376339E+03    0.77679E-04   -0.10548E-03 40720   0.271E-01    0.655E-02
DAV:  12    -0.669692380010E+03   -0.36712E-05   -0.23943E-04 29656   0.134E-01    0.492E-02
DAV:  13    -0.669692391171E+03   -0.11161E-04   -0.45769E-05 20160   0.721E-02    0.344E-02
DAV:  14    -0.669692381114E+03    0.10057E-04   -0.14189E-05 16232   0.110E-01
   1 F= -.66969238E+03 E0= -.66968161E+03  d E =-.215364E-01

S5, as DFT relaxed it:
P1; a 3.236, b 8.522, c 20.728, α 95.0, β 94.4, γ 100.9
Na 0.264 0.538 0.991
Na 0.319 0.902 0.733
Na 0.928 0.867 0.990
Na 0.000 0.262 0.734
Na 0.596 0.202 0.991
Na 0.216 0.186 0.248
In 0.627 0.392 0.861
In 0.902 0.680 0.123
In 0.289 0.721 0.856
In 0.566 0.013 0.120
In 0.960 0.058 0.860
In 0.234 0.347 0.121
Ag 0.715 0.928 0.496
Ag 0.062 0.846 0.277
Ag 0.344 0.211 0.475
Ag 0.528 0.564 0.486
Ag 0.073 0.741 0.401
Ag 0.983 0.388 0.573
Hg 0.881 0.383 0.382
Hg 0.628 0.559 0.679
Hg 0.367 0.112 0.610
Hg 0.177 0.755 0.585
Hg 0.428 0.567 0.291
Hg 0.700 0.034 0.368
O 0.773 0.630 0.916
O 0.754 0.444 0.065
O 0.049 0.922 0.177
O 0.145 0.483 0.805
O 0.438 0.959 0.915
O 0.421 0.776 0.065
O 0.711 0.246 0.177
O 0.815 0.825 0.801
O 0.105 0.292 0.917
O 0.086 0.109 0.063
O 0.379 0.582 0.176
O 0.478 0.153 0.800
Na has 3 or 6 O at 2.24–2.52 Å; In has 6 O at 2.15–2.24 Å; Ag has 0 or 1 O at 2.21 Å; Hg has 0 or 1 O at 2.40 Å.

The relaxation of S5 on the coarser k-mesh, printed by the script:
step   energy/eV  volume/Å³  force/(eV/Å)  pressure/GPa  cycles
   1  -669.55419    551.006        0.2749         1.758      23
   2  -669.55874    562.092        0.2674         0.251      15
   3  -669.65448     556.54        0.0442         0.137      17
   4  -669.65624    556.563        0.0289         0.141      19

VASP's OSZICAR for S5, on the final 10×4×2 k-mesh:
       N       E                     dE             d eps       ncg     rms          rms(c)
DAV:   1    -0.671754590649E+03   -0.67175E+03   -0.10178E+01 41088   0.463E+01    0.921E+00
DAV:   2    -0.669686581006E+03    0.20680E+01   -0.10477E+01 42512   0.432E+01    0.806E+00
DAV:   3    -0.669684907136E+03    0.16739E-02   -0.19451E+00 43952   0.997E+00    0.434E+00
DAV:   4    -0.669681947400E+03    0.29597E-02   -0.31773E-01 43600   0.511E+00    0.382E+00
DAV:   5    -0.669662475640E+03    0.19472E-01   -0.10521E-01 43896   0.321E+00    0.212E+00
DAV:   6    -0.669654958589E+03    0.75171E-02   -0.48598E-02 44080   0.295E+00    0.326E-01
DAV:   7    -0.669656438899E+03   -0.14803E-02   -0.26351E-02 43064   0.135E+00    0.316E-01
DAV:   8    -0.669656758101E+03   -0.31920E-03   -0.46549E-03 44680   0.610E-01    0.321E-01
DAV:   9    -0.669656771865E+03   -0.13764E-04   -0.65148E-04 39560   0.211E-01    0.302E-01
DAV:  10    -0.669656557798E+03    0.21407E-03   -0.81897E-04 36536   0.517E-01    0.136E-01
DAV:  11    -0.669656414061E+03    0.14374E-03   -0.62525E-04 41984   0.240E-01    0.123E-01
DAV:  12    -0.669656382318E+03    0.31743E-04   -0.97040E-05 29120   0.121E-01    0.679E-02
DAV:  13    -0.669656378640E+03    0.36775E-05   -0.24523E-05 17432   0.844E-02
   1 F= -.66965638E+03 E0= -.66964685E+03  d E =-.190632E-01

S29, as DFT relaxed it:
Cm; a 16.779, b 3.222, c 20.779, α 90.0, β 98.8, γ 90.0
Na 2a 0.313 0.000 0.008
Na 2a 0.411 0.500 0.265
Na 2a 0.380 0.000 0.746
Na 2a 0.479 0.500 0.006
Na 2a 0.092 0.500 0.263
Na 2a 0.148 0.500 0.007
In 2a 0.282 0.500 0.141
In 2a 0.343 0.500 0.875
In 2a 0.449 0.000 0.137
In 2a 0.011 0.500 0.876
In 2a 0.116 0.000 0.136
In 2a 0.177 0.000 0.873
Ag 2a 0.319 0.000 0.518
Ag 2a 0.496 0.000 0.508
Ag 2a 0.090 0.500 0.635
Ag 2a 0.205 0.500 0.429
Ag 2a 0.039 0.000 0.735
Ag 2a 0.200 0.000 0.718
Hg 2a 0.439 0.500 0.613
Hg 2a 0.257 0.000 0.323
Hg 2a 0.143 0.000 0.527
Hg 2a 0.386 0.500 0.417
Hg 2a 0.270 0.500 0.628
Hg 2a 0.053 0.000 0.385
O 2a 0.382 0.500 0.081
O 2a 0.243 0.500 0.930
O 2a 0.444 0.500 0.817
O 2a 0.352 0.000 0.195
O 2a 0.048 0.500 0.079
O 2a 0.410 0.000 0.931
O 2a 0.109 0.500 0.819
O 2a 0.016 0.000 0.196
O 2a 0.218 0.000 0.081
O 2a 0.077 0.000 0.932
O 2a 0.280 0.000 0.818
O 2a 0.179 0.500 0.191
Na has 3 or 6 O at 2.24–2.45 Å; In has 6 O at 2.15–2.24 Å; Ag has 0 to 3 O at 2.30–2.53 Å.

The relaxation of S29 on the coarser k-mesh, printed by the script:
step   energy/eV  volume/Å³  force/(eV/Å)  pressure/GPa  cycles
   1  -669.52416    549.827        0.2666         1.606       6
   2  -669.52412    549.827        0.2675         1.599      89
   3  -669.52153    560.884        0.2551         0.365      15
   4   -669.6032    555.092        0.0821         0.039      30
   5  -669.59652    557.091        0.0775        -0.067      17
   6  -669.60313    555.816        0.0483         0.128      15
   7  -669.60437    555.887        0.0373        -0.036      18
   8   -669.6011    553.568        0.0505         0.108      37
   9  -669.60484    554.517        0.0173         0.138      15
  10  -669.65226    554.517        0.1006         0.054      17
  11  -669.61119     565.67        0.0931        -1.261      15
  12  -669.66008     555.05         0.024         0.052      15

VASP's OSZICAR for S29, on the final 11×4×2 k-mesh:
       N       E                     dE             d eps       ncg     rms          rms(c)
DAV:   1    -0.671419864046E+03   -0.67142E+03   -0.13656E+01 43236   0.503E+01    0.143E+01
DAV:   2    -0.670655299930E+03    0.76456E+00   -0.36041E+01 43440   0.391E+01    0.179E+01
DAV:   3    -0.669746428557E+03    0.90887E+00   -0.42642E+00 46344   0.154E+01    0.555E+00
DAV:   4    -0.669687754759E+03    0.58674E-01   -0.61396E-01 46692   0.615E+00    0.365E+00
DAV:   5    -0.669664050852E+03    0.23704E-01   -0.24071E-01 46392   0.406E+00    0.186E+00
DAV:   6    -0.669667420341E+03   -0.33695E-02   -0.77924E-02 45804   0.259E+00    0.791E-01
DAV:   7    -0.669668332870E+03   -0.91253E-03   -0.18735E-02 46164   0.122E+00    0.597E-01
DAV:   8    -0.669668281414E+03    0.51457E-04   -0.37609E-03 46236   0.705E-01    0.368E-01
DAV:   9    -0.669668234704E+03    0.46710E-04   -0.91963E-04 46248   0.381E-01    0.120E-01
DAV:  10    -0.669668148012E+03    0.86692E-04   -0.46743E-04 43572   0.284E-01    0.794E-02
DAV:  11    -0.669668157488E+03   -0.94765E-05   -0.97586E-05 31884   0.810E-02
   1 F= -.66966816E+03 E0= -.66966010E+03  d E =-.161156E-01

S152, as DFT relaxed it:
P1; a 5.586, b 6.450, c 20.713, α 94.4, β 92.7, γ 90.0
Na 0.155 0.976 0.507
Na 0.366 0.291 0.770
Na 0.655 0.226 0.507
Na 0.868 0.542 0.770
Na 0.155 0.476 0.507
Na 0.367 0.791 0.769
Na 0.655 0.727 0.507
Na 0.868 0.043 0.770
In 0.011 0.760 0.640
In 0.300 0.194 0.378
In 0.511 0.010 0.640
In 0.799 0.445 0.379
In 0.011 0.260 0.640
In 0.300 0.695 0.378
In 0.511 0.510 0.640
In 0.800 0.944 0.378
Ag 0.129 0.905 0.219
Ag 0.245 0.617 0.005
Ag 0.424 0.877 0.110
Ag 0.946 0.653 0.112
Ag 0.947 0.103 0.112
Ag 0.737 0.851 0.005
Ag 0.384 0.378 0.111
Ag 0.247 0.086 0.005
Hg 0.056 0.823 0.891
Hg 0.607 0.657 0.214
Hg 0.607 0.149 0.213
Hg 0.556 0.571 0.892
Hg 0.057 0.324 0.896
Hg 0.556 0.073 0.892
Hg 0.082 0.404 0.216
Hg 0.737 0.354 0.016
O 0.476 0.459 0.437
O 0.125 0.932 0.326
O 0.188 0.024 0.699
O 0.335 0.246 0.586
O 0.976 0.709 0.437
O 0.624 0.182 0.326
O 0.688 0.274 0.699
O 0.835 0.496 0.586
O 0.477 0.959 0.437
O 0.123 0.432 0.327
O 0.188 0.524 0.699
O 0.335 0.746 0.586
O 0.976 0.209 0.437
O 0.624 0.681 0.326
O 0.688 0.774 0.699
O 0.835 0.996 0.586
Na has 3 or 6 O at 2.35–2.47 Å; In has 6 O at 2.15–2.23 Å; Ag has 0 or 1 O at 2.21 Å; Hg has 0 or 1 O at 2.29–2.32 Å.

The relaxation of S152 on the coarser k-mesh, printed by the script:
step   energy/eV  volume/Å³  force/(eV/Å)  pressure/GPa  cycles
   1  -892.65506    734.841        0.2618         1.519      44
   2  -892.75588    741.322        0.0731         0.439      16
   3  -892.71909    746.727        0.2217        -0.367      16
   4  -892.77379    745.013        0.0204        -0.101      17
   5  -892.77164    745.013        0.0993        -0.168      77
   6  -892.79596    743.229        0.0266         0.062      22

VASP's OSZICAR for S152, on the final 6×5×2 k-mesh:
       N       E                     dE             d eps       ncg     rms          rms(c)
DAV:   1    -0.897056574539E+03   -0.89706E+03   -0.16544E+01 39996   0.445E+01    0.129E+01
DAV:   2    -0.893389925650E+03    0.36666E+01   -0.74579E+01 41820   0.485E+01    0.863E+00
DAV:   3    -0.892873123649E+03    0.51680E+00   -0.29184E+00 42864   0.135E+01    0.554E+00
DAV:   4    -0.892861220083E+03    0.11904E-01   -0.74960E-01 42768   0.518E+00    0.453E+00
DAV:   5    -0.892845373936E+03    0.15846E-01   -0.14904E-01 43644   0.283E+00    0.389E+00
DAV:   6    -0.892809757952E+03    0.35616E-01   -0.95911E-02 41184   0.390E+00    0.811E-01
DAV:   7    -0.892806211770E+03    0.35462E-02   -0.79111E-02 42618   0.176E+00    0.350E-01
DAV:   8    -0.892807559343E+03   -0.13476E-02   -0.26400E-02 43488   0.952E-01    0.318E-01
DAV:   9    -0.892807287494E+03    0.27185E-03   -0.28200E-03 40884   0.382E-01    0.211E-01
DAV:  10    -0.892806921702E+03    0.36579E-03   -0.11708E-03 38376   0.281E-01    0.690E-02
DAV:  11    -0.892806826336E+03    0.95365E-04   -0.58563E-04 40620   0.178E-01    0.609E-02
DAV:  12    -0.892806861701E+03   -0.35364E-04   -0.11712E-04 27612   0.894E-02    0.428E-02
DAV:  13    -0.892806860364E+03    0.13367E-05   -0.12101E-05 16476   0.536E-02
   1 F= -.89280686E+03 E0= -.89279592E+03  d E =-.218724E-01

S215, as DFT relaxed it:
Cm; a 16.778, b 3.204, c 21.192, α 90.0, β 97.1, γ 90.0
Na 2a 0.023 0.000 0.007
Na 2a 0.165 0.000 0.259
Na 2a 0.354 0.000 0.009
Na 2a 0.454 0.500 0.265
Na 2a 0.189 0.500 0.011
Na 2a 0.197 0.000 0.759
In 2a 0.267 0.000 0.144
In 2a 0.446 0.000 0.878
In 2a 0.096 0.500 0.136
In 2a 0.280 0.500 0.883
In 2a 0.431 0.500 0.133
In 2a 0.112 0.000 0.879
Ag 2a 0.366 0.000 0.731
Ag 2a 0.011 0.000 0.533
Ag 2a 0.336 0.500 0.512
Ag 2a 0.227 0.000 0.427
Ag 2a 0.001 0.000 0.719
Ag 2a 0.420 0.000 0.613
Hg 2a 0.155 0.500 0.518
Hg 2a 0.272 0.500 0.636
Hg 2a 0.305 0.500 0.339
Hg 2a 0.097 0.500 0.646
Hg 2a 0.085 0.500 0.370
Hg 2a 0.434 0.000 0.426
O 2a 0.477 0.000 0.078
O 2a 0.065 0.500 0.935
O 2a 0.323 0.000 0.826
O 2a 0.214 0.500 0.196
O 2a 0.309 0.500 0.084
O 2a 0.399 0.500 0.935
O 2a 0.162 0.500 0.826
O 2a 0.049 0.000 0.191
O 2a 0.146 0.000 0.083
O 2a 0.232 0.000 0.937
O 2a 0.493 0.500 0.825
O 2a 0.389 0.000 0.192
Na has 3 or 6 O at 2.27–2.47 Å; In has 6 O at 2.17–2.26 Å; Ag has 0 or 1 O at 2.21–2.26 Å.

The relaxation of S215 on the coarser k-mesh, printed by the script:
step   energy/eV  volume/Å³  force/(eV/Å)  pressure/GPa  cycles
   1  -669.51345    561.274        0.2803          1.45      53
   2  -669.51339    561.274        0.2839         1.493      33
   3  -669.51333    572.561        0.2778         0.193      14
   4  -669.59032    565.816        0.0527         0.192      17
   5  -669.59339    564.655        0.0246         0.103      18
   6  -669.60312    564.656        0.1072         0.258      18
   7  -669.56817    576.003        0.0965        -0.979      15
   8  -669.62106    565.178        0.0364         0.063      15

VASP's OSZICAR for S215, on the final 11×4×2 k-mesh:
       N       E                     dE             d eps       ncg     rms          rms(c)
DAV:   1    -0.669787578810E+03   -0.66979E+03   -0.80168E+00 42216   0.300E+01    0.493E+00
DAV:   2    -0.669668233930E+03    0.11934E+00   -0.15554E+00 46116   0.116E+01    0.333E+00
DAV:   3    -0.669641600581E+03    0.26633E-01   -0.28514E-01 46608   0.559E+00    0.233E+00
DAV:   4    -0.669639217797E+03    0.23828E-02   -0.13204E-01 46152   0.354E+00    0.154E+00
DAV:   5    -0.669632122455E+03    0.70953E-02   -0.39698E-02 44844   0.262E+00    0.444E-01
DAV:   6    -0.669631924830E+03    0.19762E-03   -0.14497E-02 46704   0.110E+00    0.368E-01
DAV:   7    -0.669631998226E+03   -0.73396E-04   -0.38982E-03 47472   0.554E-01    0.294E-01
DAV:   8    -0.669631730853E+03    0.26737E-03   -0.93104E-04 43860   0.590E-01    0.703E-02
DAV:   9    -0.669631808573E+03   -0.77719E-04   -0.56363E-04 44820   0.214E-01    0.513E-02
DAV:  10    -0.669631813605E+03   -0.50324E-05   -0.69154E-05 29124   0.811E-02
   1 F= -.66963181E+03 E0= -.66962108E+03  d E =-.214768E-01

Ag7Hg, as DFT relaxed it:
Fm-3m; a 8.234, b 8.234, c 8.234, α 90.0, β 90.0, γ 90.0
Ag 24d 0.250 0.250 0.000
Ag 4b 0.500 0.000 0.000
Hg 4a 0.000 0.000 0.000
Ag has 12 neighbours at 2.91 Å; Hg has 12 neighbours at 2.91 Å.

The relaxation of Ag7Hg on the coarser k-mesh, printed by the script:
step   energy/eV  volume/Å³  force/(eV/Å)  pressure/GPa  cycles
   1  -180.05907    143.168             0        -2.554       9
   2  -180.09056     139.55             0        -0.056      12

VASP's OSZICAR for Ag7Hg, on the final 7×7×7 k-mesh:
       N       E                     dE             d eps       ncg     rms          rms(c)
DAV:   1    -0.180185137396E+03   -0.18019E+03   -0.25881E+00  5112   0.149E+01    0.248E+00
DAV:   2    -0.180103875597E+03    0.81262E-01   -0.38805E-01  6080   0.776E+00    0.122E+00
DAV:   3    -0.180103812469E+03    0.63128E-04   -0.29395E-02  5480   0.138E+00    0.733E-01
DAV:   4    -0.180101654917E+03    0.21576E-02   -0.42218E-03  4656   0.843E-01    0.137E-01
DAV:   5    -0.180101520166E+03    0.13475E-03   -0.80796E-04  6376   0.277E-01    0.616E-02
DAV:   6    -0.180101547225E+03   -0.27058E-04   -0.39719E-05  5168   0.503E-02    0.432E-02
DAV:   7    -0.180101552256E+03   -0.50314E-05   -0.62371E-06  3120   0.172E-02    0.690E-03
DAV:   8    -0.180101558669E+03   -0.64127E-05   -0.14162E-06  2368   0.181E-02    0.228E-03
DAV:   9    -0.180101560299E+03   -0.16301E-05   -0.91109E-07  2296   0.975E-03
   1 F= -.18010156E+03 E0= -.18009838E+03  d E =-.636374E-02

Ag13Hg2, as DFT relaxed it:
P-1; a 4.982, b 7.147, c 7.748, α 106.6, β 96.2, γ 91.4
Ag 2i 0.334 0.667 0.000
Ag 1a 0.000 0.000 0.000
Ag 2i 0.729 0.466 0.398
Ag 2i 0.865 0.729 0.195
Ag 2i 0.600 0.204 0.604
Ag 2i 0.533 0.064 0.196
Ag 2i 0.201 0.403 0.197
Hg 2i 0.069 0.138 0.397
Ag has 12 neighbours at 2.85–3.01 Å; Hg has 12 neighbours at 2.88–3.01 Å.

The relaxation of Ag13Hg2 on the coarser k-mesh, printed by the script:
step   energy/eV  volume/Å³  force/(eV/Å)  pressure/GPa  cycles
   1  -341.23444    269.365        0.0467        -2.619       9
   2  -341.30606    265.115        0.0208        -1.106      12
   3  -341.31536    261.531        0.0086         0.344      11
   4  -341.31753    262.149        0.0065         0.028      13
   5  -341.31816    262.361        0.0037         0.028      13

VASP's OSZICAR for Ag13Hg2, on the final 7×5×5 k-mesh:
       N       E                     dE             d eps       ncg     rms          rms(c)
DAV:   1    -0.341408637323E+03   -0.34141E+03   -0.42956E+00 39672   0.139E+01    0.287E+00
DAV:   2    -0.341333604596E+03    0.75033E-01   -0.56830E-01 48960   0.634E+00    0.151E+00
DAV:   3    -0.341329361778E+03    0.42428E-02   -0.34783E-02 44408   0.105E+00    0.786E-01
DAV:   4    -0.341326129532E+03    0.32322E-02   -0.54535E-03 35016   0.761E-01    0.188E-01
DAV:   5    -0.341325939948E+03    0.18958E-03   -0.11212E-03 48256   0.307E-01    0.826E-02
DAV:   6    -0.341325994495E+03   -0.54547E-04   -0.88843E-05 39688   0.742E-02    0.496E-02
DAV:   7    -0.341326011352E+03   -0.16856E-04   -0.10164E-05 21032   0.214E-02    0.881E-03
DAV:   8    -0.341326018464E+03   -0.71119E-05   -0.45894E-06 17744   0.192E-02    0.440E-03
DAV:   9    -0.341326018819E+03   -0.35497E-06   -0.22524E-06 17568   0.142E-02
   1 F= -.34132602E+03 E0= -.34131890E+03  d E =-.142357E-01

Ag5Hg, as DFT relaxed it:
Cmmm; a 4.127, b 12.132, c 4.223, α 90.0, β 90.0, γ 90.0
Ag 4i 0.500 0.169 0.000
Ag 2c 0.500 0.000 0.500
Ag 4j 0.000 0.169 0.500
Hg 2a 0.000 0.000 0.000
Ag has 12 neighbours at 2.85–2.95 Å; Hg has 12 neighbours at 2.91–2.95 Å.

The relaxation of Ag5Hg on the coarser k-mesh, printed by the script:
step   energy/eV  volume/Å³  force/(eV/Å)  pressure/GPa  cycles
   1  -142.46885    108.283        0.0297        -2.275      10
   2  -142.51487    106.479        0.0143        -0.842      11
   3  -142.51433    104.882        0.0293         0.759      11
   4   -142.5207    105.593        0.0061          0.08      13
   5  -142.52002    106.078        0.0177        -0.409      13
   6  -142.52198    105.715        0.0024         -0.07      12

VASP's OSZICAR for Ag5Hg, on the final 8×9×6 k-mesh:
       N       E                     dE             d eps       ncg     rms          rms(c)
DAV:   1    -0.142605967779E+03   -0.14261E+03   -0.19136E+00 26154   0.147E+01    0.207E+00
DAV:   2    -0.142537980362E+03    0.67987E-01   -0.30403E-01 29296   0.819E+00    0.109E+00
DAV:   3    -0.142538269187E+03   -0.28883E-03   -0.23250E-02 30641   0.156E+00    0.702E-01
DAV:   4    -0.142536663786E+03    0.16054E-02   -0.31570E-03 23504   0.840E-01    0.161E-01
DAV:   5    -0.142536522685E+03    0.14110E-03   -0.55349E-04 29009   0.348E-01    0.607E-02
DAV:   6    -0.142536555743E+03   -0.33058E-04   -0.69642E-05 27248   0.107E-01    0.433E-02
DAV:   7    -0.142536561983E+03   -0.62401E-05   -0.10967E-05 22480   0.327E-02    0.632E-03
DAV:   8    -0.142536565872E+03   -0.38885E-05   -0.14976E-06 12285   0.145E-02    0.365E-03
DAV:   9    -0.142536567272E+03   -0.14001E-05   -0.82130E-07 11956   0.111E-02
   1 F= -.14253657E+03 E0= -.14253241E+03  d E =-.831177E-02

Ag6Hg5, as DFT relaxed it:
P63/mcm; a 7.044, b 7.044, c 10.263, α 90.0, β 90.0, γ 120.0
Ag 12k 0.236 0.000 0.111
Hg 6g 0.584 0.000 0.250
Hg 4d 0.333 0.667 0.000
Ag has 10 neighbours at 2.82–2.98 Å; Hg has 6 or 12 neighbours at 2.84–3.33 Å.

The relaxation of Ag6Hg5 on the coarser k-mesh, printed by the script:
step   energy/eV  volume/Å³  force/(eV/Å)  pressure/GPa  cycles
   1  -711.15602    450.575        0.0586        -1.482      11
   2  -711.20246    441.623        0.0705        -0.066      13
   3  -711.21161        441        0.0081         0.078      17

VASP's OSZICAR for Ag6Hg5, on the final 6×6×4 k-mesh:
       N       E                     dE             d eps       ncg     rms          rms(c)
DAV:   1    -0.711574403560E+03   -0.71157E+03   -0.71389E+00 13652   0.153E+01    0.357E+00
DAV:   2    -0.711402059627E+03    0.17234E+00   -0.10588E+00 16036   0.745E+00    0.161E+00
DAV:   3    -0.711399942751E+03    0.21169E-02   -0.82303E-02 15188   0.116E+00    0.781E-01
DAV:   4    -0.711396545357E+03    0.33974E-02   -0.98728E-03 13564   0.714E-01    0.226E-01
DAV:   5    -0.711396181165E+03    0.36419E-03   -0.14597E-03 17396   0.259E-01    0.114E-01
DAV:   6    -0.711396180798E+03    0.36730E-06   -0.19320E-04 12812   0.662E-02    0.406E-02
DAV:   7    -0.711396212718E+03   -0.31920E-04   -0.11999E-05  7028   0.246E-02    0.192E-02
DAV:   8    -0.711396223844E+03   -0.11126E-04   -0.11765E-05  6228   0.181E-02    0.607E-03
DAV:   9    -0.711396228313E+03   -0.44694E-05   -0.47244E-06  6012   0.185E-02
   1 F= -.71139623E+03 E0= -.71138020E+03  d E =-.320595E-01

InAgO2, as DFT relaxed it:
R-3m; a 3.268, b 3.268, c 18.923, α 90.0, β 90.0, γ 120.0
In 3b 0.333 0.667 0.167
Ag 3a 0.000 0.000 0.000
O 6c 0.000 0.000 0.110
In has 6 O at 2.17 Å; Ag has 2 O at 2.08 Å.

The relaxation of InAgO2 on the coarser k-mesh, printed by the script:
step  energy/eV  volume/Å³  force/(eV/Å)  pressure/GPa  cycles
   1  -57.62809     59.128        0.0541        -1.548       9
   2  -57.63206     58.322        0.0099         0.039      11

VASP's OSZICAR for InAgO2, on the final 9×8×4 k-mesh:
       N       E                     dE             d eps       ncg     rms          rms(c)
DAV:   1    -0.576387192296E+02   -0.57639E+02   -0.96526E-01 16040   0.168E+01    0.169E+00
DAV:   2    -0.576320471699E+02    0.66721E-02   -0.95494E-02 20324   0.583E+00    0.188E+00
DAV:   3    -0.576330697261E+02   -0.10226E-02   -0.97677E-03 18664   0.146E+00    0.158E+00
DAV:   4    -0.576340541461E+02   -0.98442E-03   -0.72948E-03 18152   0.405E+00    0.551E-01
DAV:   5    -0.576331493029E+02    0.90484E-03   -0.15721E-03 19660   0.182E+00    0.230E-01
DAV:   6    -0.576331633377E+02   -0.14035E-04   -0.42275E-04 20368   0.580E-01    0.441E-02
DAV:   7    -0.576331656747E+02   -0.23371E-05   -0.36021E-05 20652   0.989E-02    0.123E-02
DAV:   8    -0.576331652673E+02    0.40742E-06   -0.10374E-06  8176   0.516E-02
   1 F= -.57633165E+02 E0= -.57633165E+02  d E =-.939658E-26

Further known sources of error: an incomplete relaxation; the mesh of k-points or wave vectors.
